# Thermoelectric transport: Pd2SCl6, polymorph S4

The nominal charges in Pd2SCl6 are Pd +4, S -2 and Cl -1.

Seebeck coefficient from the bands alone at 300 K, by net doping, for S4 with a gap of 3.22 eV, in μV/K (VASP, r²SCAN without spin–orbit coupling; BoltzTraP2; ± is the largest change with a tenth of the k-points left out)
| State | Carriers | 10¹⁸ per cm³ | 10¹⁹ | 10²⁰ | 10¹⁹, with the rate following the density of states |
| --- | --- | --- | --- | --- | --- |
| S4 | holes (too heavy for band transport) | +709 | +511 ± 1 | +312 | +496 |
| S4 | electrons | −735 | −537 ± 2 | −338 | −559 |

No power factor or zT
Neither is given for holes and electrons, since their scattering wasn't calculated.
